# More states and competing phases in DFT: MnAg2B12O21

DFT here is VASP in r²SCAN+rVV10.

S6, as DFT relaxed it:
P1; a 6.853, b 7.194, c 8.264, α 69.9, β 83.2, γ 89.2
Mn 0.978 0.048 0.021
Ag 0.558 0.554 0.442
Ag 0.994 0.535 0.007
B 0.871 0.638 0.622
B 0.279 0.752 0.171
B 0.590 0.312 0.142
B 0.829 0.221 0.353
B 0.175 0.800 0.627
B 0.390 0.765 0.863
B 0.112 0.433 0.382
B 0.697 0.319 0.838
B 0.356 0.258 0.970
B 0.919 0.217 0.632
B 0.626 0.818 0.033
B 0.019 0.907 0.357
O 0.013 0.672 0.721
O 0.243 0.730 0.000
O 0.739 0.341 0.004
O 0.978 0.401 0.283
O 0.166 0.249 0.944
O 0.816 0.830 0.055
O 0.854 0.182 0.807
O 0.128 0.885 0.198
O 0.263 0.567 0.317
O 0.721 0.504 0.693
O 0.641 0.300 0.297
O 0.344 0.787 0.702
O 0.087 0.332 0.559
O 0.505 0.238 0.853
O 0.581 0.779 0.888
O 0.162 0.927 0.468
O 0.807 0.152 0.540
O 0.399 0.302 0.114
O 0.477 0.830 0.155
O 0.888 0.734 0.451
O 0.902 0.076 0.280
Mn has 4 O at 1.84–1.98 Å; Ag has 5 or 6 O at 2.15–2.64 Å; B has 3 or 4 O at 1.33–1.56 Å.

The relaxation of S6 on the coarser k-mesh, printed by the script:
step   energy/eV  volume/Å³  force/(eV/Å)  pressure/GPa  cycles
   1  -344.22595    380.016        0.4114         0.693      19
   2  -344.20489    373.057        0.4415         1.695      12
   3  -344.25734     379.97        0.0479        -0.086      12
   4  -344.25811    379.752        0.0321        -0.044      10

VASP's OSZICAR for S6, on the final 4×4×3 k-mesh:
       N       E                     dE             d eps       ncg     rms          rms(c)
DAV:   1     0.377608368230E+04    0.37761E+04   -0.11534E+05 19502   0.182E+03
DAV:   2     0.127770376746E+03   -0.36483E+04   -0.33559E+04 22634   0.962E+02
DAV:   3    -0.424284147010E+03   -0.55205E+03   -0.52730E+03 28888   0.359E+02
DAV:   4    -0.460603346318E+03   -0.36319E+02   -0.35366E+02 30488   0.110E+02
DAV:   5    -0.462277228027E+03   -0.16739E+01   -0.16351E+01 26680   0.191E+01
DAV:   6    -0.462447528920E+03   -0.17030E+00   -0.16839E+00 29488   0.755E+00    0.397E+01
DAV:   7    -0.354200598926E+03    0.10825E+03   -0.53556E+01 28048   0.566E+01    0.210E+01
DAV:   8    -0.345042636825E+03    0.91580E+01   -0.24155E+01 29688   0.369E+01    0.123E+01
DAV:   9    -0.344478076201E+03    0.56456E+00   -0.40145E+00 29160   0.104E+01    0.892E+00
DAV:  10    -0.344193354937E+03    0.28472E+00   -0.82695E-01 29132   0.833E+00    0.645E+00
DAV:  11    -0.344200550305E+03   -0.71954E-02   -0.12075E+00 27922   0.119E+01    0.240E+00
DAV:  12    -0.344252520527E+03   -0.51970E-01   -0.35138E-01 27760   0.496E+00    0.140E+00
DAV:  13    -0.344253653746E+03   -0.11332E-02   -0.30840E-02 27828   0.212E+00    0.794E-01
DAV:  14    -0.344257111203E+03   -0.34575E-02   -0.34483E-02 27408   0.181E+00    0.295E-01
DAV:  15    -0.344258252903E+03   -0.11417E-02   -0.46137E-03 27864   0.599E-01    0.147E-01
DAV:  16    -0.344258389667E+03   -0.13676E-03   -0.16249E-03 28604   0.387E-01    0.605E-02
DAV:  17    -0.344258463596E+03   -0.73929E-04   -0.31308E-04 28142   0.150E-01    0.354E-02
DAV:  18    -0.344258502371E+03   -0.38775E-04   -0.36857E-05 16286   0.771E-02    0.183E-02
DAV:  19    -0.344258513195E+03   -0.10825E-04   -0.46504E-05 18476   0.469E-02    0.120E-02
DAV:  20    -0.344258517134E+03   -0.39387E-05   -0.60674E-06 11314   0.307E-02
   1 F= -.34425852E+03 E0= -.34425852E+03  d E =-.990053E-09  mag=     5.0000

S8, as DFT relaxed it:
P1; a 4.588, b 9.464, c 9.717, α 65.5, β 88.5, γ 82.0
Mn 0.039 0.013 0.971
Ag 0.961 0.311 0.359
Ag 0.586 0.642 0.778
B 0.080 0.867 0.824
B 0.967 0.151 0.153
B 0.979 0.315 0.863
B 0.118 0.855 0.292
B 0.047 0.168 0.689
B 0.789 0.748 0.033
B 0.722 0.983 0.383
B 0.676 0.405 0.625
B 0.378 0.571 0.383
B 0.337 0.987 0.593
B 0.497 0.521 0.166
B 0.235 0.382 0.040
O 0.216 0.858 0.693
O 0.714 0.611 0.144
O 0.153 0.410 0.898
O 0.751 0.124 0.269
O 0.831 0.294 0.587
O 0.290 0.725 0.299
O 0.268 0.129 0.597
O 0.288 0.871 0.934
O 0.143 0.263 0.163
O 0.911 0.850 0.396
O 0.746 0.416 0.754
O 0.379 0.472 0.309
O 0.894 0.030 0.783
O 0.807 0.867 0.077
O 0.843 0.200 0.000
O 0.890 0.749 0.898
O 0.166 0.207 0.807
O 0.165 0.998 0.174
O 0.515 0.962 0.489
O 0.415 0.479 0.057
O 0.462 0.518 0.531
Mn has 6 O at 1.78–2.02 Å; Ag has 4 or 5 O at 2.23–2.66 Å; B has 3 or 4 O at 1.34–1.55 Å.

The relaxation of S8 on the coarser k-mesh, printed by the script:
step   energy/eV  volume/Å³  force/(eV/Å)  pressure/GPa  cycles
   1  -344.29484     384.76        0.2429         0.199      20
   2  -344.30048    379.171        0.2516         0.871      10
   3  -344.31666    380.699        0.0518        -0.059      12
   4  -344.31763    380.148        0.0403        -0.009      11
   5  -344.31791    379.881        0.0259             0      11

VASP's OSZICAR for S8, on the final 5×3×3 k-mesh:
       N       E                     dE             d eps       ncg     rms          rms(c)
DAV:   1     0.388585389224E+04    0.38859E+04   -0.11460E+05 16366   0.182E+03
DAV:   2     0.149279619101E+03   -0.37366E+04   -0.34425E+04 19968   0.967E+02
DAV:   3    -0.420674232254E+03   -0.56995E+03   -0.54342E+03 25464   0.362E+02
DAV:   4    -0.459261141081E+03   -0.38587E+02   -0.37660E+02 26968   0.113E+02
DAV:   5    -0.461050119652E+03   -0.17890E+01   -0.17488E+01 23672   0.199E+01
DAV:   6    -0.461228686105E+03   -0.17857E+00   -0.17663E+00 26184   0.779E+00    0.415E+01
DAV:   7    -0.352523628894E+03    0.10871E+03   -0.49662E+01 25040   0.651E+01    0.208E+01
DAV:   8    -0.345474921425E+03    0.70487E+01   -0.24980E+01 26200   0.476E+01    0.167E+01
DAV:   9    -0.344847253409E+03    0.62767E+00   -0.60714E+00 25560   0.400E+01    0.990E+00
DAV:  10    -0.344234569430E+03    0.61268E+00   -0.23488E+00 25392   0.967E+00    0.686E+00
DAV:  11    -0.344272980133E+03   -0.38411E-01   -0.11451E+00 25216   0.756E+00    0.346E+00
DAV:  12    -0.344308771075E+03   -0.35791E-01   -0.30699E-01 24856   0.571E+00    0.108E+00
DAV:  13    -0.344318193594E+03   -0.94225E-02   -0.58185E-02 26198   0.202E+00    0.506E-01
DAV:  14    -0.344317100921E+03    0.10927E-02   -0.13152E-02 23824   0.951E-01    0.256E-01
DAV:  15    -0.344317879611E+03   -0.77869E-03   -0.21777E-03 25806   0.585E-01    0.148E-01
DAV:  16    -0.344317964493E+03   -0.84882E-04   -0.11884E-03 24642   0.200E-01    0.837E-02
DAV:  17    -0.344317984919E+03   -0.20426E-04   -0.17233E-04 25022   0.138E-01    0.474E-02
DAV:  18    -0.344317987548E+03   -0.26295E-05   -0.85635E-05 19136   0.116E-01
   1 F= -.34431799E+03 E0= -.34431799E+03  d E =-.306429E-81  mag=     3.0003

S9, as DFT relaxed it:
P1; a 6.877, b 7.184, c 8.220, α 71.0, β 82.2, γ 89.7
Mn 0.973 0.037 0.024
Ag 0.431 0.252 0.575
Ag 0.985 0.532 0.005
B 0.871 0.633 0.621
B 0.275 0.744 0.174
B 0.578 0.295 0.149
B 0.819 0.212 0.354
B 0.171 0.810 0.622
B 0.385 0.768 0.858
B 0.099 0.430 0.376
B 0.699 0.317 0.840
B 0.350 0.246 0.973
B 0.912 0.208 0.633
B 0.619 0.812 0.032
B 0.014 0.903 0.358
O 0.018 0.670 0.717
O 0.240 0.715 0.000
O 0.730 0.334 0.009
O 0.959 0.396 0.284
O 0.166 0.237 0.938
O 0.810 0.822 0.051
O 0.853 0.175 0.810
O 0.123 0.879 0.196
O 0.250 0.561 0.315
O 0.727 0.494 0.698
O 0.625 0.274 0.307
O 0.337 0.818 0.694
O 0.084 0.316 0.553
O 0.504 0.233 0.852
O 0.576 0.780 0.881
O 0.154 0.936 0.465
O 0.793 0.147 0.543
O 0.389 0.282 0.120
O 0.469 0.827 0.151
O 0.887 0.730 0.452
O 0.897 0.070 0.280
Mn has 5 O at 1.84–2.19 Å; Ag has 4 or 5 O at 2.17–2.60 Å; B has 3 or 4 O at 1.33–1.55 Å.

The relaxation of S9 on the coarser k-mesh, printed by the script:
step   energy/eV  volume/Å³  force/(eV/Å)  pressure/GPa  cycles
   1  -344.14489    380.836        0.4263         0.683      19
   2  -344.12793    374.281        0.4371         1.707      12
   3  -344.18193    380.117         0.081        -0.057      12
   4  -344.18371    379.974        0.0989        -0.041      11
   5  -344.18549    380.093        0.0202        -0.013      12

VASP's OSZICAR for S9, on the final 4×4×3 k-mesh:
       N       E                     dE             d eps       ncg     rms          rms(c)
DAV:   1     0.384810685866E+04    0.38481E+04   -0.11461E+05 18764   0.181E+03
DAV:   2     0.144881255118E+03   -0.37032E+04   -0.34109E+04 22494   0.964E+02
DAV:   3    -0.422357803959E+03   -0.56724E+03   -0.54147E+03 28712   0.362E+02
DAV:   4    -0.460616878480E+03   -0.38259E+02   -0.37204E+02 30400   0.113E+02
DAV:   5    -0.462384590624E+03   -0.17677E+01   -0.17260E+01 26640   0.199E+01
DAV:   6    -0.462566346763E+03   -0.18176E+00   -0.17973E+00 29392   0.789E+00    0.399E+01
DAV:   7    -0.354149288463E+03    0.10842E+03   -0.54122E+01 28128   0.570E+01    0.209E+01
DAV:   8    -0.345111730907E+03    0.90376E+01   -0.23417E+01 29688   0.363E+01    0.128E+01
DAV:   9    -0.344497808269E+03    0.61392E+00   -0.69039E+00 29076   0.109E+01    0.935E+00
DAV:  10    -0.344160668737E+03    0.33714E+00   -0.93344E-01 29100   0.828E+00    0.686E+00
DAV:  11    -0.344122955354E+03    0.37713E-01   -0.13673E+00 28004   0.135E+01    0.257E+00
DAV:  12    -0.344182666121E+03   -0.59711E-01   -0.48122E-01 28308   0.524E+00    0.183E+00
DAV:  13    -0.344181230013E+03    0.14361E-02   -0.56635E-02 24552   0.291E+00    0.930E-01
DAV:  14    -0.344185154882E+03   -0.39249E-02   -0.58655E-02 27812   0.226E+00    0.386E-01
DAV:  15    -0.344186221721E+03   -0.10668E-02   -0.78159E-03 29130   0.857E-01    0.165E-01
DAV:  16    -0.344186509823E+03   -0.28810E-03   -0.35151E-03 28004   0.417E-01    0.954E-02
DAV:  17    -0.344186510077E+03   -0.25405E-06   -0.62684E-04 28178   0.227E-01    0.436E-02
DAV:  18    -0.344186570292E+03   -0.60214E-04   -0.18868E-04 25600   0.938E-02    0.269E-02
DAV:  19    -0.344186582321E+03   -0.12029E-04   -0.29626E-05 16172   0.590E-02    0.137E-02
DAV:  20    -0.344186590968E+03   -0.86468E-05   -0.12914E-05 12636   0.348E-02
   1 F= -.34418659E+03 E0= -.34418659E+03  d E =-.501501E-11  mag=     4.9999

S10, as DFT relaxed it:
P1; a 6.870, b 7.285, c 8.259, α 70.3, β 82.8, γ 89.8
Mn 0.991 0.041 0.008
Ag 0.577 0.855 0.388
Ag 0.003 0.522 0.997
B 0.884 0.626 0.614
B 0.286 0.737 0.158
B 0.602 0.290 0.141
B 0.845 0.203 0.348
B 0.192 0.783 0.614
B 0.404 0.752 0.849
B 0.117 0.428 0.369
B 0.710 0.313 0.830
B 0.370 0.245 0.964
B 0.931 0.210 0.623
B 0.636 0.811 0.018
B 0.038 0.894 0.344
O 0.030 0.662 0.709
O 0.255 0.715 0.984
O 0.750 0.332 0.999
O 0.980 0.387 0.275
O 0.181 0.237 0.935
O 0.823 0.827 0.044
O 0.867 0.177 0.799
O 0.137 0.871 0.182
O 0.266 0.560 0.300
O 0.737 0.494 0.689
O 0.649 0.252 0.301
O 0.363 0.775 0.685
O 0.091 0.333 0.547
O 0.520 0.228 0.848
O 0.594 0.770 0.873
O 0.189 0.905 0.451
O 0.830 0.129 0.535
O 0.411 0.282 0.111
O 0.483 0.823 0.138
O 0.896 0.730 0.443
O 0.926 0.064 0.270
Mn has 4 O at 1.83–1.98 Å; Ag has 5 or 6 O at 2.15–2.76 Å; B has 3 or 4 O at 1.33–1.53 Å.

The relaxation of S10 on the coarser k-mesh, printed by the script:
step   energy/eV  volume/Å³  force/(eV/Å)  pressure/GPa  cycles
   1  -344.11271    386.445        0.4248         0.718      20
   2  -344.10391     380.46        0.4483         1.422      14
   3  -344.14694    386.115        0.0964        -0.222      13
   4  -344.14843    385.705        0.0708        -0.059      11
   5  -344.15015    385.748        0.0646         0.022      13
   6  -344.15086    385.872        0.0425         -0.08      12
   7  -344.15118    385.667          0.01        -0.045      13

VASP's OSZICAR for S10, on the final 4×4×3 k-mesh:
       N       E                     dE             d eps       ncg     rms          rms(c)
DAV:   1     0.389959378671E+04    0.38996E+04   -0.11410E+05 18070   0.181E+03
DAV:   2     0.160842933714E+03   -0.37388E+04   -0.34462E+04 22568   0.963E+02
DAV:   3    -0.420131956330E+03   -0.58097E+03   -0.55449E+03 28552   0.366E+02
DAV:   4    -0.460574183432E+03   -0.40442E+02   -0.39383E+02 30368   0.116E+02
DAV:   5    -0.462460754313E+03   -0.18866E+01   -0.18423E+01 26784   0.208E+01
DAV:   6    -0.462646446482E+03   -0.18569E+00   -0.18358E+00 29384   0.805E+00    0.398E+01
DAV:   7    -0.354156225551E+03    0.10849E+03   -0.53445E+01 28104   0.569E+01    0.210E+01
DAV:   8    -0.344965386784E+03    0.91908E+01   -0.23833E+01 29632   0.372E+01    0.117E+01
DAV:   9    -0.344285101696E+03    0.68029E+00   -0.43084E+00 29256   0.106E+01    0.838E+00
DAV:  10    -0.344078906408E+03    0.20620E+00   -0.69674E-01 29256   0.770E+00    0.603E+00
DAV:  11    -0.344104432668E+03   -0.25526E-01   -0.10597E+00 27800   0.106E+01    0.228E+00
DAV:  12    -0.344148456500E+03   -0.44024E-01   -0.27475E-01 28306   0.503E+00    0.122E+00
DAV:  13    -0.344147455183E+03    0.10013E-02   -0.30488E-02 29336   0.181E+00    0.685E-01
DAV:  14    -0.344151878012E+03   -0.44228E-02   -0.31799E-02 27442   0.138E+00    0.307E-01
DAV:  15    -0.344152212064E+03   -0.33405E-03   -0.45625E-03 27734   0.663E-01    0.153E-01
DAV:  16    -0.344152555595E+03   -0.34353E-03   -0.37126E-03 28452   0.500E-01    0.103E-01
DAV:  17    -0.344152500555E+03    0.55040E-04   -0.75755E-04 27580   0.258E-01    0.436E-02
DAV:  18    -0.344152545465E+03   -0.44910E-04   -0.17327E-04 25578   0.767E-02    0.210E-02
DAV:  19    -0.344152557275E+03   -0.11810E-04   -0.11861E-05 14460   0.375E-02    0.123E-02
DAV:  20    -0.344152561222E+03   -0.39469E-05   -0.10945E-05 12440   0.332E-02
   1 F= -.34415256E+03 E0= -.34415256E+03  d E =-.115034E-13  mag=     4.9999

S12, as DFT relaxed it:
P1; a 6.737, b 7.283, c 8.606, α 67.9, β 82.8, γ 88.7
Mn 0.951 0.054 0.074
Ag 0.424 0.233 0.563
Ag 0.950 0.571 0.996
B 0.896 0.626 0.636
B 0.277 0.746 0.167
B 0.579 0.267 0.132
B 0.813 0.222 0.342
B 0.196 0.813 0.627
B 0.392 0.794 0.868
B 0.091 0.425 0.363
B 0.699 0.299 0.827
B 0.340 0.258 0.952
B 0.896 0.203 0.615
B 0.622 0.823 0.044
B 0.035 0.887 0.372
O 0.052 0.666 0.717
O 0.242 0.757 0.997
O 0.732 0.242 0.015
O 0.948 0.396 0.274
O 0.145 0.232 0.941
O 0.816 0.845 0.067
O 0.834 0.168 0.779
O 0.126 0.881 0.207
O 0.247 0.553 0.300
O 0.743 0.503 0.731
O 0.621 0.269 0.280
O 0.353 0.842 0.704
O 0.075 0.308 0.537
O 0.487 0.253 0.828
O 0.588 0.796 0.898
O 0.180 0.929 0.464
O 0.778 0.145 0.524
O 0.390 0.295 0.089
O 0.473 0.824 0.162
O 0.905 0.720 0.468
O 0.906 0.063 0.287
Mn has 5 O at 1.81–1.97 Å; Ag has 4 or 5 O at 2.25–2.67 Å; B has 3 or 4 O at 1.34–1.55 Å.

The relaxation of S12 on the coarser k-mesh, printed by the script:
step   energy/eV  volume/Å³  force/(eV/Å)  pressure/GPa  cycles
   1  -344.24072    395.573         0.337         0.337      20
   2  -344.23573    388.133        0.4924         1.094      11
   3  -344.25767    390.364        0.2082         0.396      12
   4  -344.26752     386.54        0.1154        -0.171      13
   5  -344.27229    388.251         0.076        -0.137      12
   6  -344.27369    389.003        0.0631         0.034      12
   7  -344.27647    387.997        0.0346         0.054      10

VASP's OSZICAR for S12, on the final 4×4×3 k-mesh:
       N       E                     dE             d eps       ncg     rms          rms(c)
DAV:   1     0.376713842264E+04    0.37671E+04   -0.11635E+05 19892   0.180E+03
DAV:   2     0.129718676265E+03   -0.36374E+04   -0.33463E+04 22872   0.956E+02
DAV:   3    -0.424466008746E+03   -0.55418E+03   -0.53018E+03 28872   0.354E+02
DAV:   4    -0.460428411648E+03   -0.35962E+02   -0.35104E+02 30200   0.109E+02
DAV:   5    -0.462126574592E+03   -0.16982E+01   -0.16594E+01 26800   0.197E+01
DAV:   6    -0.462295830786E+03   -0.16926E+00   -0.16742E+00 29136   0.767E+00    0.425E+01
DAV:   7    -0.353721386302E+03    0.10857E+03   -0.57659E+01 28240   0.664E+01    0.231E+01
DAV:   8    -0.346955686383E+03    0.67657E+01   -0.14842E+01 29480   0.254E+01    0.171E+01
DAV:   9    -0.344173771455E+03    0.27819E+01   -0.84243E+00 29552   0.363E+01    0.103E+01
DAV:  10    -0.344219193021E+03   -0.45422E-01   -0.12277E+00 28354   0.121E+01    0.681E+00
DAV:  11    -0.344189282106E+03    0.29911E-01   -0.15889E+00 29706   0.132E+01    0.339E+00
DAV:  12    -0.344242646006E+03   -0.53364E-01   -0.28148E-01 28114   0.477E+00    0.177E+00
DAV:  13    -0.344270966910E+03   -0.28321E-01   -0.12327E-01 29824   0.343E+00    0.809E-01
DAV:  14    -0.344275177409E+03   -0.42105E-02   -0.20686E-02 28562   0.191E+00    0.356E-01
DAV:  15    -0.344276812433E+03   -0.16350E-02   -0.11725E-02 29782   0.115E+00    0.217E-01
DAV:  16    -0.344277377443E+03   -0.56501E-03   -0.23247E-03 28018   0.520E-01    0.115E-01
DAV:  17    -0.344277545129E+03   -0.16769E-03   -0.71170E-04 27770   0.176E-01    0.450E-02
DAV:  18    -0.344277602420E+03   -0.57290E-04   -0.10869E-04 24530   0.768E-02    0.297E-02
DAV:  19    -0.344277616414E+03   -0.13994E-04   -0.24109E-05 14960   0.530E-02    0.162E-02
DAV:  20    -0.344277618471E+03   -0.20574E-05   -0.17142E-05 13458   0.534E-02
   1 F= -.34427762E+03 E0= -.34427762E+03  d E =-.239784E-30  mag=     2.9999

S13, as DFT relaxed it:
P1; a 6.791, b 7.275, c 8.507, α 67.0, β 85.5, γ 89.1
Mn 0.959 0.078 0.053
Ag 0.526 0.551 0.468
Ag 0.941 0.601 0.992
B 0.885 0.629 0.616
B 0.280 0.759 0.165
B 0.603 0.303 0.112
B 0.841 0.238 0.332
B 0.188 0.787 0.631
B 0.390 0.770 0.877
B 0.114 0.430 0.375
B 0.697 0.300 0.815
B 0.355 0.268 0.941
B 0.915 0.210 0.615
B 0.621 0.831 0.048
B 0.036 0.893 0.360
O 0.028 0.655 0.713
O 0.244 0.754 0.000
O 0.749 0.279 0.993
O 0.987 0.401 0.271
O 0.159 0.244 0.932
O 0.811 0.862 0.071
O 0.842 0.169 0.781
O 0.129 0.891 0.196
O 0.265 0.567 0.314
O 0.724 0.504 0.687
O 0.655 0.309 0.258
O 0.350 0.783 0.718
O 0.086 0.325 0.551
O 0.492 0.243 0.826
O 0.584 0.779 0.911
O 0.181 0.912 0.466
O 0.811 0.149 0.515
O 0.413 0.325 0.069
O 0.474 0.840 0.162
O 0.898 0.730 0.444
O 0.918 0.078 0.271
Mn has 5 O at 1.80–1.97 Å; Ag has 3 or 6 O at 2.26–2.74 Å; B has 3 or 4 O at 1.33–1.53 Å.

The relaxation of S13 on the coarser k-mesh, printed by the script:
step   energy/eV  volume/Å³  force/(eV/Å)  pressure/GPa  cycles
   1  -344.26073    391.969         0.383         0.323      21
   2  -344.26498    384.662        0.4538         0.971      11
   3  -344.26714    382.028        0.3974         0.236      11
   4  -344.28243    386.743        0.2002        -0.368      12
   5  -344.28747    385.815        0.0525             0      10
   6  -344.28825    385.716        0.0359         -0.02      10

VASP's OSZICAR for S13, on the final 4×4×3 k-mesh:
       N       E                     dE             d eps       ncg     rms          rms(c)
DAV:   1     0.370951467471E+04    0.37095E+04   -0.11725E+05 20590   0.180E+03
DAV:   2     0.114129974005E+03   -0.35954E+04   -0.33070E+04 22850   0.956E+02
DAV:   3    -0.426763492633E+03   -0.54089E+03   -0.51781E+03 29032   0.353E+02
DAV:   4    -0.460642460197E+03   -0.33879E+02   -0.33072E+02 30216   0.106E+02
DAV:   5    -0.462230165434E+03   -0.15877E+01   -0.15537E+01 26840   0.190E+01
DAV:   6    -0.462387878465E+03   -0.15771E+00   -0.15604E+00 29144   0.740E+00    0.421E+01
DAV:   7    -0.353495296070E+03    0.10889E+03   -0.53593E+01 27992   0.654E+01    0.222E+01
DAV:   8    -0.346018273782E+03    0.74770E+01   -0.20851E+01 28904   0.248E+01    0.150E+01
DAV:   9    -0.344285509712E+03    0.17328E+01   -0.68739E+00 29640   0.333E+01    0.990E+00
DAV:  10    -0.344315103933E+03   -0.29594E-01   -0.21299E+00 28192   0.225E+01    0.738E+00
DAV:  11    -0.344170524449E+03    0.14458E+00   -0.11515E+00 29718   0.111E+01    0.405E+00
DAV:  12    -0.344269993092E+03   -0.99469E-01   -0.38693E-01 28920   0.927E+00    0.179E+00
DAV:  13    -0.344285118468E+03   -0.15125E-01   -0.11771E-01 29788   0.578E+00    0.653E-01
DAV:  14    -0.344286331270E+03   -0.12128E-02   -0.84831E-03 29560   0.110E+00    0.408E-01
DAV:  15    -0.344288533570E+03   -0.22023E-02   -0.10758E-02 27676   0.890E-01    0.164E-01
DAV:  16    -0.344289513450E+03   -0.97988E-03   -0.18076E-03 28616   0.440E-01    0.116E-01
DAV:  17    -0.344289588155E+03   -0.74705E-04   -0.70943E-04 29510   0.449E-01    0.480E-02
DAV:  18    -0.344289655186E+03   -0.67031E-04   -0.14278E-04 24380   0.760E-02    0.263E-02
DAV:  19    -0.344289678727E+03   -0.23541E-04   -0.21717E-05 15124   0.573E-02    0.124E-02
DAV:  20    -0.344289687642E+03   -0.89150E-05   -0.19448E-05 14402   0.382E-02
   1 F= -.34428969E+03 E0= -.34428969E+03  d E =-.181715E-58  mag=     3.0000

S14, as DFT relaxed it:
P1; a 6.763, b 7.123, c 8.314, α 109.8, β 99.7, γ 90.7
Mn 0.998 0.490 0.004
Ag 0.993 0.984 0.993
Ag 0.427 0.468 0.435
B 0.114 0.385 0.613
B 0.694 0.270 0.160
B 0.402 0.708 0.148
B 0.162 0.810 0.352
B 0.815 0.204 0.613
B 0.598 0.250 0.844
B 0.883 0.586 0.377
B 0.308 0.701 0.840
B 0.651 0.724 0.984
B 0.093 0.810 0.629
B 0.344 0.242 0.005
B 0.958 0.107 0.346
O 0.979 0.344 0.711
O 0.743 0.307 0.995
O 0.255 0.661 0.996
O 0.009 0.620 0.276
O 0.841 0.683 0.950
O 0.149 0.277 0.030
O 0.169 0.851 0.806
O 0.826 0.119 0.183
O 0.725 0.447 0.314
O 0.272 0.523 0.686
O 0.351 0.735 0.301
O 0.647 0.203 0.685
O 0.916 0.691 0.555
O 0.514 0.773 0.870
O 0.400 0.247 0.855
O 0.821 0.078 0.454
O 0.200 0.880 0.539
O 0.600 0.706 0.131
O 0.480 0.208 0.130
O 0.087 0.294 0.440
O 0.085 0.951 0.279
Mn has 5 O at 1.87–2.13 Å; Ag has 5 O at 2.07–2.67 Å; B has 3 or 4 O at 1.32–1.57 Å.

The relaxation of S14 on the coarser k-mesh, printed by the script:
step   energy/eV  volume/Å³  force/(eV/Å)  pressure/GPa  cycles
   1  -344.07187    369.752        0.3123         0.783      21
   2  -344.04521     377.14        0.3089        -0.506      13
   3  -344.08741    371.004        0.0861        -0.221      14
   4  -344.08424    370.488        0.1004        -0.162      11
   5  -344.08989    370.329          0.04         0.071      10

VASP's OSZICAR for S14, on the final 5×5×5 k-mesh:
       N       E                     dE             d eps       ncg     rms          rms(c)
DAV:   1     0.376439846536E+04    0.37644E+04   -0.11553E+05 49080   0.179E+03
DAV:   2     0.113016984009E+03   -0.36514E+04   -0.33535E+04 55416   0.953E+02
DAV:   3    -0.427243530278E+03   -0.54026E+03   -0.51644E+03 70920   0.353E+02
DAV:   4    -0.460860035695E+03   -0.33617E+02   -0.32803E+02 74320   0.105E+02
DAV:   5    -0.462386379035E+03   -0.15263E+01   -0.14927E+01 65784   0.185E+01
DAV:   6    -0.462533987084E+03   -0.14761E+00   -0.14611E+00 71352   0.721E+00    0.425E+01
DAV:   7    -0.353862072915E+03    0.10867E+03   -0.70797E+01 68480   0.591E+01    0.244E+01
DAV:   8    -0.347128204952E+03    0.67339E+01   -0.28723E+01 72656   0.250E+01    0.172E+01
DAV:   9    -0.344531616289E+03    0.25966E+01   -0.53805E+00 71424   0.194E+01    0.113E+01
DAV:  10    -0.344051622821E+03    0.47999E+00   -0.20431E+00 73040   0.141E+01    0.861E+00
DAV:  11    -0.343993555328E+03    0.58067E-01   -0.13849E+00 68096   0.105E+01    0.418E+00
DAV:  12    -0.344036404103E+03   -0.42849E-01   -0.59122E-01 72088   0.587E+00    0.245E+00
DAV:  13    -0.344078467401E+03   -0.42063E-01   -0.13517E-01 68000   0.344E+00    0.937E-01
DAV:  14    -0.344089407577E+03   -0.10940E-01   -0.24139E-02 63736   0.133E+00    0.550E-01
DAV:  15    -0.344088952406E+03    0.45517E-03   -0.12319E-02 67344   0.118E+00    0.245E-01
DAV:  16    -0.344090017741E+03   -0.10653E-02   -0.31115E-03 68976   0.355E-01    0.129E-01
DAV:  17    -0.344090035319E+03   -0.17578E-04   -0.47686E-04 65200   0.269E-01    0.648E-02
DAV:  18    -0.344090115327E+03   -0.80008E-04   -0.21057E-04 62304   0.109E-01    0.323E-02
DAV:  19    -0.344090131544E+03   -0.16217E-04   -0.37974E-05 41976   0.734E-02    0.140E-02
DAV:  20    -0.344090138353E+03   -0.68094E-05   -0.22045E-05 34944   0.356E-02
   1 F= -.34409014E+03 E0= -.34409014E+03  d E =-.911631E-06  mag=     4.9999

S15, as DFT relaxed it:
P1; a 6.772, b 7.211, c 8.369, α 67.9, β 82.3, γ 88.7
Mn 0.989 0.042 0.011
Ag 0.589 0.820 0.401
Ag 0.007 0.526 0.999
B 0.902 0.620 0.620
B 0.299 0.747 0.153
B 0.594 0.281 0.134
B 0.833 0.201 0.345
B 0.206 0.793 0.617
B 0.421 0.766 0.850
B 0.115 0.424 0.365
B 0.703 0.298 0.831
B 0.356 0.264 0.954
B 0.920 0.196 0.620
B 0.657 0.793 0.026
B 0.052 0.897 0.346
O 0.042 0.667 0.714
O 0.269 0.755 0.977
O 0.745 0.284 0.003
O 0.976 0.386 0.272
O 0.159 0.269 0.932
O 0.851 0.798 0.052
O 0.854 0.153 0.797
O 0.159 0.892 0.181
O 0.266 0.558 0.293
O 0.747 0.492 0.697
O 0.640 0.261 0.290
O 0.380 0.785 0.688
O 0.087 0.317 0.544
O 0.501 0.236 0.838
O 0.615 0.758 0.881
O 0.200 0.917 0.452
O 0.811 0.125 0.533
O 0.401 0.300 0.097
O 0.507 0.814 0.143
O 0.925 0.716 0.446
O 0.918 0.057 0.276
Mn has 4 O at 1.87–2.00 Å; Ag has 5 or 6 O at 2.11–2.73 Å; B has 3 or 4 O at 1.33–1.54 Å.

The relaxation of S15 on the coarser k-mesh, printed by the script:
step   energy/eV  volume/Å³  force/(eV/Å)  pressure/GPa  cycles
   1  -344.07031    372.395        0.3377         0.803      19
   2  -344.05734    379.779        0.3575        -0.286      13
   3  -344.08917    375.902        0.1446        -0.266      12
   4   -344.0797    374.813        0.2535        -0.232      13
   5  -344.09669    375.055        0.0382         0.016      11

VASP's OSZICAR for S15, on the final 4×4×3 k-mesh:
       N       E                     dE             d eps       ncg     rms          rms(c)
DAV:   1     0.384880609097E+04    0.38488E+04   -0.11509E+05 18822   0.182E+03
DAV:   2     0.137351005294E+03   -0.37115E+04   -0.34163E+04 22734   0.969E+02
DAV:   3    -0.423229852749E+03   -0.56058E+03   -0.53592E+03 28728   0.358E+02
DAV:   4    -0.460322841608E+03   -0.37093E+02   -0.36158E+02 30408   0.111E+02
DAV:   5    -0.462062585855E+03   -0.17397E+01   -0.16966E+01 26640   0.197E+01
DAV:   6    -0.462241064793E+03   -0.17848E+00   -0.17630E+00 29488   0.787E+00    0.406E+01
DAV:   7    -0.353926630039E+03    0.10831E+03   -0.58968E+01 28072   0.579E+01    0.211E+01
DAV:   8    -0.345326910359E+03    0.85997E+01   -0.19801E+01 29648   0.318E+01    0.114E+01
DAV:   9    -0.344130980521E+03    0.11959E+01   -0.41044E+00 29204   0.127E+01    0.786E+00
DAV:  10    -0.344001391858E+03    0.12959E+00   -0.94726E-01 29364   0.100E+01    0.494E+00
DAV:  11    -0.344066324423E+03   -0.64933E-01   -0.57849E-01 24870   0.575E+00    0.175E+00
DAV:  12    -0.344089965752E+03   -0.23641E-01   -0.13674E-01 29314   0.492E+00    0.858E-01
DAV:  13    -0.344096265121E+03   -0.62994E-02   -0.23702E-02 29502   0.161E+00    0.339E-01
DAV:  14    -0.344097680457E+03   -0.14153E-02   -0.63076E-03 27514   0.678E-01    0.199E-01
DAV:  15    -0.344098136833E+03   -0.45638E-03   -0.19056E-03 29246   0.428E-01    0.910E-02
DAV:  16    -0.344098385086E+03   -0.24825E-03   -0.56272E-04 25822   0.145E-01    0.500E-02
DAV:  17    -0.344098395014E+03   -0.99279E-05   -0.82302E-05 23276   0.986E-02
   1 F= -.34409840E+03 E0= -.34409840E+03  d E =-.131942E-11  mag=     5.0001

S16, as DFT relaxed it:
P1; a 6.699, b 7.058, c 8.458, α 108.2, β 99.9, γ 90.9
Mn 0.009 0.472 0.995
Ag 0.004 0.976 0.001
Ag 0.569 0.742 0.583
B 0.120 0.360 0.614
B 0.690 0.239 0.209
B 0.412 0.686 0.150
B 0.171 0.776 0.352
B 0.827 0.160 0.611
B 0.624 0.228 0.839
B 0.891 0.560 0.381
B 0.306 0.674 0.842
B 0.661 0.711 0.987
B 0.100 0.783 0.630
B 0.363 0.219 0.005
B 0.979 0.082 0.356
O 0.975 0.315 0.703
O 0.770 0.322 0.974
O 0.260 0.638 0.001
O 0.017 0.596 0.284
O 0.855 0.686 0.956
O 0.166 0.254 0.022
O 0.167 0.827 0.805
O 0.838 0.105 0.200
O 0.725 0.427 0.326
O 0.273 0.502 0.696
O 0.364 0.707 0.300
O 0.662 0.131 0.680
O 0.917 0.671 0.554
O 0.516 0.749 0.868
O 0.425 0.220 0.859
O 0.841 0.037 0.458
O 0.218 0.839 0.539
O 0.610 0.696 0.132
O 0.494 0.174 0.128
O 0.102 0.268 0.447
O 0.102 0.928 0.286
Mn has 4 O at 1.85–2.03 Å; Ag has 5 O at 2.14–2.64 Å; B has 3 or 4 O at 1.33–1.53 Å.

The relaxation of S16 on the coarser k-mesh, printed by the script:
step   energy/eV  volume/Å³  force/(eV/Å)  pressure/GPa  cycles
   1  -344.06961    372.513        0.2562          0.73      19
   2  -344.04351    379.994        0.2471          -0.7      13
   3  -344.08915    373.604        0.0659        -0.168      12
   4  -344.09051    373.074        0.0355         0.057      10

VASP's OSZICAR for S16, on the final 4×4×3 k-mesh:
       N       E                     dE             d eps       ncg     rms          rms(c)
DAV:   1     0.382728838833E+04    0.38273E+04   -0.11504E+05 19310   0.181E+03
DAV:   2     0.140982704376E+03   -0.36863E+04   -0.34000E+04 22540   0.964E+02
DAV:   3    -0.422492189364E+03   -0.56347E+03   -0.53666E+03 28768   0.360E+02
DAV:   4    -0.460481447636E+03   -0.37989E+02   -0.36939E+02 30400   0.112E+02
DAV:   5    -0.462249354649E+03   -0.17679E+01   -0.17233E+01 26728   0.198E+01
DAV:   6    -0.462423556718E+03   -0.17420E+00   -0.17207E+00 29368   0.763E+00    0.425E+01
DAV:   7    -0.353616836856E+03    0.10881E+03   -0.68095E+01 27808   0.608E+01    0.231E+01
DAV:   8    -0.346591281568E+03    0.70256E+01   -0.21172E+01 29240   0.236E+01    0.146E+01
DAV:   9    -0.344336221884E+03    0.22551E+01   -0.11992E+01 29432   0.214E+01    0.105E+01
DAV:  10    -0.344123963421E+03    0.21226E+00   -0.12588E+00 29512   0.957E+00    0.793E+00
DAV:  11    -0.343983404220E+03    0.14056E+00   -0.13311E+00 27546   0.116E+01    0.353E+00
DAV:  12    -0.344077895073E+03   -0.94491E-01   -0.63300E-01 28904   0.553E+00    0.208E+00
DAV:  13    -0.344084774542E+03   -0.68795E-02   -0.11937E-01 25238   0.363E+00    0.993E-01
DAV:  14    -0.344090766898E+03   -0.59924E-02   -0.39667E-02 29080   0.163E+00    0.403E-01
DAV:  15    -0.344091626319E+03   -0.85942E-03   -0.62631E-03 28640   0.594E-01    0.187E-01
DAV:  16    -0.344092145218E+03   -0.51890E-03   -0.13294E-03 26012   0.272E-01    0.995E-02
DAV:  17    -0.344092171998E+03   -0.26781E-04   -0.54945E-04 27830   0.286E-01    0.377E-02
DAV:  18    -0.344092207051E+03   -0.35053E-04   -0.15235E-04 26628   0.911E-02    0.246E-02
DAV:  19    -0.344092208997E+03   -0.19456E-05   -0.16847E-05 14278   0.674E-02
   1 F= -.34409221E+03 E0= -.34409221E+03  d E =-.435490E-17  mag=     4.9999

S17, as DFT relaxed it:
P1; a 6.757, b 7.203, c 8.455, α 68.3, β 84.3, γ 88.1
Mn 0.964 0.066 0.058
Ag 0.553 0.593 0.448
Ag 0.444 0.171 0.566
B 0.891 0.630 0.627
B 0.281 0.746 0.167
B 0.603 0.303 0.108
B 0.837 0.254 0.323
B 0.187 0.786 0.638
B 0.392 0.765 0.881
B 0.114 0.426 0.365
B 0.711 0.297 0.816
B 0.360 0.256 0.940
B 0.922 0.204 0.610
B 0.629 0.822 0.047
B 0.035 0.897 0.366
O 0.041 0.646 0.720
O 0.244 0.740 0.005
O 0.755 0.275 0.993
O 0.973 0.418 0.266
O 0.170 0.217 0.930
O 0.815 0.861 0.068
O 0.858 0.166 0.776
O 0.130 0.881 0.206
O 0.268 0.557 0.315
O 0.733 0.501 0.692
O 0.645 0.309 0.257
O 0.354 0.799 0.714
O 0.103 0.297 0.539
O 0.506 0.236 0.821
O 0.589 0.777 0.907
O 0.179 0.917 0.473
O 0.797 0.165 0.509
O 0.412 0.319 0.066
O 0.478 0.824 0.167
O 0.891 0.742 0.457
O 0.925 0.086 0.271
Mn has 5 O at 1.79–1.99 Å; Ag has 4 or 5 O at 2.37–2.67 Å; B has 3 or 4 O at 1.34–1.52 Å.

The relaxation of S17 on the coarser k-mesh, printed by the script:
step   energy/eV  volume/Å³  force/(eV/Å)  pressure/GPa  cycles
   1  -344.26655    386.348        0.2946          0.27      19
   2  -344.27266    379.714        0.3286         0.875      12
   3  -344.29504    380.785        0.1962        -0.028      12
   4  -344.30514    380.934        0.0863        -0.274      11
   5  -344.30676    380.451        0.0737        -0.011      11
   6  -344.30751    380.578        0.0431          0.03      11
   7  -344.30784    380.603        0.0427        -0.098      11
   8  -344.30818    380.421        0.0138        -0.117      11

VASP's OSZICAR for S17, on the final 4×4×3 k-mesh:
       N       E                     dE             d eps       ncg     rms          rms(c)
DAV:   1     0.368555708664E+04    0.36856E+04   -0.11764E+05 21048   0.182E+03
DAV:   2     0.105973624775E+03   -0.35796E+04   -0.32913E+04 23026   0.958E+02
DAV:   3    -0.428146040144E+03   -0.53412E+03   -0.51162E+03 29016   0.352E+02
DAV:   4    -0.461186650103E+03   -0.33041E+02   -0.32275E+02 30056   0.105E+02
DAV:   5    -0.462771577613E+03   -0.15849E+01   -0.15507E+01 27032   0.191E+01
DAV:   6    -0.462928238592E+03   -0.15666E+00   -0.15492E+00 28920   0.726E+00    0.431E+01
DAV:   7    -0.353874912078E+03    0.10905E+03   -0.59704E+01 28624   0.677E+01    0.255E+01
DAV:   8    -0.347786148228E+03    0.60888E+01   -0.11112E+01 29312   0.303E+01    0.187E+01
DAV:   9    -0.344246481103E+03    0.35397E+01   -0.10520E+01 29536   0.360E+01    0.109E+01
DAV:  10    -0.344240155963E+03    0.63251E-02   -0.14446E+00 27952   0.116E+01    0.722E+00
DAV:  11    -0.344201509993E+03    0.38646E-01   -0.17485E+00 29144   0.150E+01    0.324E+00
DAV:  12    -0.344288322432E+03   -0.86812E-01   -0.23664E-01 28248   0.325E+00    0.162E+00
DAV:  13    -0.344305716096E+03   -0.17394E-01   -0.10039E-01 28914   0.461E+00    0.495E-01
DAV:  14    -0.344307784687E+03   -0.20686E-02   -0.12586E-02 29010   0.104E+00    0.276E-01
DAV:  15    -0.344309040896E+03   -0.12562E-02   -0.32281E-03 28790   0.460E-01    0.140E-01
DAV:  16    -0.344309455274E+03   -0.41438E-03   -0.10199E-03 28118   0.298E-01    0.712E-02
DAV:  17    -0.344309531305E+03   -0.76031E-04   -0.25299E-04 28660   0.208E-01    0.305E-02
DAV:  18    -0.344309561080E+03   -0.29775E-04   -0.87932E-05 22974   0.661E-02    0.192E-02
DAV:  19    -0.344309564316E+03   -0.32356E-05   -0.85145E-06 11756   0.649E-02
   1 F= -.34430956E+03 E0= -.34430956E+03  d E =-.903321E-19  mag=     3.0000

S21, as DFT relaxed it:
Cm; a 9.058, b 16.728, c 4.564, α 90.0, β 92.0, γ 90.0
Mn 2a 0.993 0.000 0.873
Ag 4b 0.473 0.841 0.487
B 4b 0.249 0.604 0.093
B 4b 0.240 0.923 0.998
B 4b 0.993 0.849 0.897
B 4b 0.161 0.802 0.281
B 4b 0.765 0.799 0.694
B 2a 0.701 0.000 0.491
B 2a 0.453 0.000 0.805
O 4b 0.189 0.664 0.917
O 4b 0.671 0.928 0.306
O 4b 0.878 0.570 0.853
O 4b 0.258 0.862 0.223
O 4b 0.538 0.708 0.111
O 4b 0.909 0.812 0.664
O 4b 0.398 0.587 0.057
O 2a 0.187 0.000 0.118
O 2a 0.858 0.000 0.587
O 4b 0.609 0.597 0.789
O 4b 0.184 0.749 0.509
O 2a 0.597 0.000 0.726
Mn has 6 O at 1.76–2.05 Å; Ag has 5 O at 2.28–2.73 Å; B has 3 or 4 O at 1.34–1.57 Å.

The relaxation of S21 on the coarser k-mesh, printed by the script:
step   energy/eV  volume/Å³  force/(eV/Å)  pressure/GPa  cycles
   1  -344.30878    345.726        0.4606         0.435      21
   2   -344.2581    339.054        0.5041         1.771      13
   3  -344.32061    345.227        0.0906        -0.119      12
   4  -344.32173    345.713        0.1381        -0.146      11
   5   -344.3246    345.532        0.0179         0.019      10

VASP's OSZICAR for S21, on the final 5×3×3 k-mesh:
       N       E                     dE             d eps       ncg     rms          rms(c)
DAV:   1     0.331471246348E+04    0.33147E+04   -0.12392E+05 16088   0.184E+03
DAV:   2     0.903510428077E+00   -0.33138E+04   -0.30447E+04 14480   0.951E+02
DAV:   3    -0.437332625668E+03   -0.43824E+03   -0.42131E+03 18416   0.321E+02
DAV:   4    -0.459401663766E+03   -0.22069E+02   -0.21613E+02 18744   0.864E+01
DAV:   5    -0.460454605223E+03   -0.10529E+01   -0.10328E+01 16576   0.151E+01
DAV:   6    -0.460561074479E+03   -0.10647E+00   -0.10547E+00 18200   0.616E+00    0.411E+01
DAV:   7    -0.352820057836E+03    0.10774E+03   -0.46642E+01 17424   0.617E+01    0.209E+01
DAV:   8    -0.345583941377E+03    0.72361E+01   -0.14494E+01 18280   0.231E+01    0.143E+01
DAV:   9    -0.344221488473E+03    0.13625E+01   -0.56974E+00 18424   0.329E+01    0.962E+00
DAV:  10    -0.344341076256E+03   -0.11959E+00   -0.10901E+00 17656   0.216E+01    0.667E+00
DAV:  11    -0.344220626244E+03    0.12045E+00   -0.98419E-01 18400   0.106E+01    0.345E+00
DAV:  12    -0.344322053156E+03   -0.10143E+00   -0.26332E-01 18504   0.633E+00    0.156E+00
DAV:  13    -0.344322496714E+03   -0.44356E-03   -0.68836E-02 18240   0.536E+00    0.499E-01
DAV:  14    -0.344323141050E+03   -0.64434E-03   -0.11878E-02 18152   0.126E+00    0.245E-01
DAV:  15    -0.344324804917E+03   -0.16639E-02   -0.32405E-03 18736   0.839E-01    0.173E-01
DAV:  16    -0.344324843270E+03   -0.38353E-04   -0.94266E-04 18000   0.481E-01    0.589E-02
DAV:  17    -0.344324952856E+03   -0.10959E-03   -0.49376E-04 17736   0.239E-01    0.475E-02
DAV:  18    -0.344324946767E+03    0.60892E-05   -0.41419E-05 11744   0.142E-01
   1 F= -.34432495E+03 E0= -.34432495E+03  d E =-.917021E-12  mag=     3.0012

S35, as DFT relaxed it:
P1; a 4.327, b 9.497, c 9.500, α 117.7, β 91.7, γ 91.7
Mn 0.950 0.036 0.035
Ag 0.443 0.656 0.328
Ag 0.447 0.329 0.654
B 0.912 0.150 0.845
B 0.911 0.847 0.149
B 0.974 0.164 0.332
B 0.070 0.683 0.836
B 0.972 0.334 0.162
B 0.070 0.837 0.681
B 0.698 0.587 0.968
B 0.709 0.419 0.417
B 0.523 0.674 0.673
B 0.281 0.380 0.973
B 0.698 0.969 0.586
B 0.282 0.974 0.378
O 0.129 0.262 0.844
O 0.921 0.862 0.561
O 0.200 0.125 0.417
O 0.676 0.727 0.104
O 0.796 0.436 0.288
O 0.380 0.650 0.794
O 0.197 0.420 0.124
O 0.676 0.105 0.725
O 0.128 0.846 0.261
O 0.921 0.562 0.861
O 0.799 0.290 0.435
O 0.379 0.795 0.649
O 0.785 0.210 0.016
O 0.886 0.725 0.723
O 0.786 0.018 0.209
O 0.065 0.005 0.840
O 0.131 0.210 0.208
O 0.064 0.841 0.003
O 0.526 0.453 0.943
O 0.526 0.944 0.452
O 0.522 0.524 0.523
Mn has 5 O at 1.82–1.90 Å; Ag has 7 O at 2.37–2.73 Å; B has 3 or 4 O at 1.35–1.62 Å.

The relaxation of S35 on the coarser k-mesh, printed by the script:
step   energy/eV  volume/Å³  force/(eV/Å)  pressure/GPa  cycles
   1  -344.05354    346.292        0.2999         0.559      21
   2  -344.04582    344.786        0.2846        -0.365      14
   3  -344.06853    345.354        0.0805        -0.061      12
   4    -344.069    345.313        0.1018        -0.065      11
   5  -344.07052    345.348        0.0794         0.047      10
   6  -344.07069    345.238        0.0398        -0.006      11

VASP's OSZICAR for S35, on the final 5×3×3 k-mesh:
       N       E                     dE             d eps       ncg     rms          rms(c)
DAV:   1     0.377279514230E+04    0.37728E+04   -0.11815E+05 18486   0.187E+03
DAV:   2     0.104922312490E+03   -0.36679E+04   -0.33798E+04 20082   0.982E+02
DAV:   3    -0.425189208075E+03   -0.53011E+03   -0.50648E+03 25664   0.356E+02
DAV:   4    -0.457937857246E+03   -0.32749E+02   -0.32057E+02 26688   0.105E+02
DAV:   5    -0.459540371440E+03   -0.16025E+01   -0.15667E+01 23760   0.188E+01
DAV:   6    -0.459701668497E+03   -0.16130E+00   -0.15937E+00 25920   0.739E+00    0.410E+01
DAV:   7    -0.353225078999E+03    0.10648E+03   -0.46282E+01 24912   0.637E+01    0.207E+01
DAV:   8    -0.345525207067E+03    0.76999E+01   -0.14564E+01 25896   0.231E+01    0.138E+01
DAV:   9    -0.344096293465E+03    0.14289E+01   -0.50733E+00 26392   0.294E+01    0.905E+00
DAV:  10    -0.344123339129E+03   -0.27046E-01   -0.13226E+00 25152   0.211E+01    0.626E+00
DAV:  11    -0.343978232187E+03    0.14511E+00   -0.84643E-01 26450   0.122E+01    0.348E+00
DAV:  12    -0.344064675695E+03   -0.86444E-01   -0.27417E-01 26652   0.600E+00    0.144E+00
DAV:  13    -0.344070585668E+03   -0.59100E-02   -0.87098E-02 25980   0.530E+00    0.564E-01
DAV:  14    -0.344070073229E+03    0.51244E-03   -0.75964E-03 25892   0.113E+00    0.330E-01
DAV:  15    -0.344071224672E+03   -0.11514E-02   -0.61708E-03 25420   0.522E-01    0.148E-01
DAV:  16    -0.344071390601E+03   -0.16593E-03   -0.94921E-04 25354   0.338E-01    0.858E-02
DAV:  17    -0.344071494607E+03   -0.10401E-03   -0.87805E-04 26458   0.335E-01    0.377E-02
DAV:  18    -0.344071498523E+03   -0.39168E-05   -0.11821E-04 20978   0.934E-02    0.262E-02
DAV:  19    -0.344071504247E+03   -0.57236E-05   -0.25746E-05 13642   0.934E-02
   1 F= -.34407150E+03 E0= -.34407149E+03  d E =-.213318E-04  mag=     2.9996
